# Powder patterns and thermal motion: Ti6Sn2PbBr36, polymorph S293

DFT here is VASP in r²SCAN+rVV10.

The nominal charges in Ti6Sn2PbBr36 are Ti +4, Sn +4, Pb +4 and Br -1.

Conventional cell of polymorph S293 in DFT, without thermal expansion
| Space group | a (Å) | b | c | α (°) | β | γ |
| --- | --- | --- | --- | --- | --- | --- |
| Cm | 27.212 | 8.064 | 19.683 | 90.0 | 132.4 | 90.0 |

Its highest X-ray peaks from 2θ = 3.1° to 70°, simulated for a wavelength of 1.5406 Å and lines 0.12° wide, each given by the reflection that adds the most at its top, and how far the learned potential's own cell would shift that
| h k l | d (Å) | 2θ (°) | Peak's height (highest = 100) | Shift in 2θ (°) |
| --- | --- | --- | --- | --- |
| 3 1 0 | 5.155 | 17.19 | 48 | 0.16 |
| 6 0 0 | 3.351 | 26.58 | 55 | 0.19 |
| 6 0 −6 | 3.273 | 27.22 | 98 | 0.12 |
| 0 2 3 | 3.100 | 28.78 | 100 | 0.28 |
| 6 2 −3 | 3.013 | 29.62 | 84 | 0.27 |
| 8 2 1 | 1.956 | 46.39 | 41 | 0.40 |

Mean square displacements in S293 at 300 K, in the learned potential (Å²)
| Ti | Br | Sn | Pb |
| --- | --- | --- | --- |
| 0.0325 | 0.0536 | 0.0326 | 0.0317 |

Limits and warnings
Texture, absorption, anomalous scattering and diffuse scattering are left out.
No thermal expansion could be calculated for S293, so its cell is the static one, and a warm sample's lines would shift.
In S293 41% of the rms force at 300 K isn't harmonic, so its values at that temperature and above are rough.
No separate long-range electric term is added to the phonons, so the splitting of longitudinal from transverse optical modes is missing at Γ and rough near it.




Further known sources of error: the form of the fit or interpolation; the mesh of k-points or wave vectors.